# Searches of neighbouring compositions: BaSrHgPbO4

DFT here is VASP in r²SCAN+rVV10. “The potential” is a learned interatomic potential.

BaSrHgPb2O5, as DFT relaxed it:
P-1; a 6.795, b 7.326, c 8.548, α 80.9, β 72.2, γ 70.3
Ba 2i 0.124 0.169 0.810
Sr 2i 0.296 0.475 0.397
Hg 2i 0.867 0.328 0.231
Pb 2i 0.728 0.998 0.626
Pb 2i 0.527 0.722 0.001
O 2i 0.065 0.256 0.514
O 2i 0.893 0.919 0.844
O 2i 0.733 0.430 0.900
O 2i 0.644 0.572 0.320
O 2i 0.478 0.840 0.747
Ba has 6 O at 2.63–2.90 Å; Sr has 6 O at 2.51–2.57 Å; Hg has 2 O at 1.99–2.02 Å; Pb has 3 O at 2.18–2.36 Å.

The relaxation of BaSrHgPb2O5 on the coarser k-mesh, printed by the script:
step   energy/eV  volume/Å³  force/(eV/Å)  pressure/GPa  cycles
   1  -507.63653    378.905        0.3219         1.146       9
   2  -507.62465    386.528        0.3188         0.274      13
   3  -507.66959    380.976        0.0367        -0.007      14
   4  -507.67025    380.782        0.0097         0.055      15

VASP's OSZICAR for BaSrHgPb2O5, on the final 4×4×3 k-mesh:
       N       E                     dE             d eps       ncg     rms          rms(c)
DAV:   1    -0.507724117975E+03   -0.50772E+03   -0.56195E+00  9464   0.198E+01    0.143E+01
DAV:   2    -0.507668115009E+03    0.56003E-01   -0.48873E-01 10936   0.721E+00    0.917E+00
DAV:   3    -0.507673484812E+03   -0.53698E-02   -0.16726E-01 11832   0.278E+00    0.133E+00
DAV:   4    -0.507670504357E+03    0.29805E-02   -0.24908E-02 11192   0.156E+00    0.700E-01
DAV:   5    -0.507670857275E+03   -0.35292E-03   -0.36771E-03 11672   0.346E-01    0.417E-01
DAV:   6    -0.507670929286E+03   -0.72011E-04   -0.63516E-04 12160   0.217E-01    0.146E-01
DAV:   7    -0.507670900072E+03    0.29214E-04   -0.12883E-04 10384   0.114E-01    0.753E-02
DAV:   8    -0.507670901968E+03   -0.18960E-05   -0.67636E-05  9528   0.481E-02    0.386E-02
DAV:   9    -0.507670902978E+03   -0.10106E-05   -0.37941E-06  4864   0.220E-02
   1 F= -.50767090E+03 E0= -.50767090E+03  d E =-.703578E-35

BaSrHg2PbO5, as DFT relaxed it:
P-1; a 6.459, b 7.345, c 8.466, α 103.5, β 99.2, γ 105.4
Ba 2i 0.200 0.906 0.378
Sr 2i 0.362 0.790 0.812
Hg 2i 0.393 0.303 0.788
Hg 1c 0.000 0.500 0.000
Hg 1a 0.000 0.000 0.000
Pb 2i 0.766 0.590 0.624
O 2i 0.570 0.289 0.478
O 2i 0.188 0.026 0.701
O 2i 0.039 0.474 0.764
O 2i 0.726 0.062 0.916
O 2i 0.610 0.577 0.843
Ba has 6 O at 2.66–3.00 Å; Sr has 6 O at 2.51–2.57 Å; Hg has 2 O at 2.00–2.02 Å; Pb has 3 O at 2.18–2.41 Å.

The relaxation of BaSrHg2PbO5 on the coarser k-mesh, printed by the script:
step   energy/eV  volume/Å³  force/(eV/Å)  pressure/GPa  cycles
   1   -491.3635    364.334        0.3466         1.011       9
   2  -491.35414    371.668        0.3388         0.053      12
   3   -491.3903    366.023         0.043          0.09      12
   4   -491.3913     365.84        0.0134         -0.03      22

VASP's OSZICAR for BaSrHg2PbO5, on the final 4×4×3 k-mesh:
       N       E                     dE             d eps       ncg     rms          rms(c)
DAV:   1    -0.491422872901E+03   -0.49142E+03   -0.50331E+00  9848   0.185E+01    0.168E+01
DAV:   2    -0.491398758657E+03    0.24114E-01   -0.41587E-01 11920   0.540E+00    0.102E+01
DAV:   3    -0.491395894873E+03    0.28638E-02   -0.15000E-01 12120   0.263E+00    0.177E+00
DAV:   4    -0.491390475790E+03    0.54191E-02   -0.31673E-02 11912   0.136E+00    0.829E-01
DAV:   5    -0.491390720273E+03   -0.24448E-03   -0.34628E-03 12392   0.377E-01    0.436E-01
DAV:   6    -0.491390816616E+03   -0.96342E-04   -0.78711E-04 12648   0.230E-01    0.231E-01
DAV:   7    -0.491390757800E+03    0.58815E-04   -0.15369E-04 10224   0.117E-01    0.870E-02
DAV:   8    -0.491390750223E+03    0.75775E-05   -0.12712E-04  9488   0.599E-02    0.426E-02
DAV:   9    -0.491390751987E+03   -0.17640E-05   -0.84634E-06  5472   0.291E-02
   1 F= -.49139075E+03 E0= -.49139075E+03  d E =-.621773E-24

Ba2Sr2HgPb2O7, as DFT relaxed it:
P1; a 5.487, b 6.205, c 8.797, α 77.0, β 88.0, γ 64.1
Ba 0.366 0.102 0.339
Ba 0.787 0.257 0.626
Sr 0.639 0.547 0.158
Sr 0.215 0.401 0.890
Hg 0.500 0.827 0.768
Pb 0.937 0.955 0.064
Pb 0.063 0.680 0.465
O 0.329 0.191 0.657
O 0.064 0.787 0.685
O 0.682 0.464 0.880
O 0.526 0.991 0.070
O 0.116 0.541 0.135
O 0.881 0.088 0.305
O 0.467 0.631 0.408
Ba has 5 or 6 O at 2.57–2.95 Å; Sr has 6 O at 2.44–2.90 Å; Hg has 2 O at 2.04 Å; Pb has 3 O at 2.16–2.41 Å.

The relaxation of Ba2Sr2HgPb2O7 on the coarser k-mesh, printed by the script:
step   energy/eV  volume/Å³  force/(eV/Å)  pressure/GPa  cycles
   1  -323.97339    259.568        0.3448         1.044       9
   2  -323.96794    264.785        0.3681        -0.125      12
   3  -323.98706    262.667        0.0954        -0.227      14
   4  -323.98786    261.927        0.0933        -0.067      15
   5  -323.99092    261.875        0.0077        -0.014      14

VASP's OSZICAR for Ba2Sr2HgPb2O7, on the final 5×4×3 k-mesh:
       N       E                     dE             d eps       ncg     rms          rms(c)
DAV:   1    -0.324480172847E+03   -0.32448E+03   -0.57675E+00  8864   0.181E+01    0.250E+01
DAV:   2    -0.323990084750E+03    0.49009E+00   -0.20333E+00  9440   0.126E+01    0.125E+01
DAV:   3    -0.323992478344E+03   -0.23936E-02   -0.25120E-01  9232   0.547E+00    0.318E+00
DAV:   4    -0.323993728726E+03   -0.12504E-02   -0.34975E-02  9192   0.162E+00    0.566E-01
DAV:   5    -0.323993440427E+03    0.28830E-03   -0.66539E-03 10168   0.763E-01    0.704E-01
DAV:   6    -0.323993569635E+03   -0.12921E-03   -0.16334E-03  9200   0.380E-01    0.370E-01
DAV:   7    -0.323993439998E+03    0.12964E-03   -0.68062E-04  9136   0.316E-01    0.824E-02
DAV:   8    -0.323993453540E+03   -0.13542E-04   -0.19209E-04  9472   0.861E-02    0.688E-02
DAV:   9    -0.323993448636E+03    0.49040E-05   -0.73974E-06  4984   0.370E-02    0.681E-02
DAV:  10    -0.323993446798E+03    0.18379E-05   -0.24413E-05  6248   0.414E-02
   1 F= -.32399345E+03 E0= -.32399345E+03  d E =-.101624E-33

Ba2SrHg2Pb2O7, as DFT relaxed it:
C2; a 11.331, b 5.272, c 9.683, α 90.0, β 108.4, γ 90.0
Ba 4c 0.551 0.161 0.710
Sr 2a 0.000 0.153 0.000
Hg 4c 0.669 0.659 0.387
Pb 4c 0.715 0.153 0.125
O 4c 0.992 0.161 0.253
O 4c 0.730 0.557 0.069
O 2a 0.000 0.655 0.000
O 4c 0.650 0.155 0.500
Ba has 6 O at 2.53–3.04 Å; Sr has 6 O at 2.48–2.65 Å; Hg has 2 O at 1.99–2.02 Å; Pb has 3 O at 2.21–2.35 Å.

The relaxation of Ba2SrHg2Pb2O7 on the coarser k-mesh, printed by the script:
step   energy/eV  volume/Å³  force/(eV/Å)  pressure/GPa  cycles
   1  -348.39661    272.974        0.3568         1.069      10
   2  -348.38953    278.456        0.3584         0.322      12
   3  -348.41468    274.508        0.0152         0.021      14

VASP's OSZICAR for Ba2SrHg2Pb2O7, on the final 5×4×3 k-mesh:
       N       E                     dE             d eps       ncg     rms          rms(c)
DAV:   1    -0.348927270252E+03   -0.34893E+03   -0.52820E+00  9044   0.167E+01    0.178E+01
DAV:   2    -0.348413052851E+03    0.51422E+00   -0.19017E+00  9900   0.128E+01    0.852E+00
DAV:   3    -0.348414062365E+03   -0.10095E-02   -0.26845E-01 10284   0.450E+00    0.296E+00
DAV:   4    -0.348414294770E+03   -0.23241E-03   -0.30510E-02 10012   0.144E+00    0.468E-01
DAV:   5    -0.348413827320E+03    0.46745E-03   -0.39700E-03  9452   0.660E-01    0.388E-01
DAV:   6    -0.348413841145E+03   -0.13824E-04   -0.11145E-03  9956   0.252E-01    0.113E-01
DAV:   7    -0.348413838734E+03    0.24108E-05   -0.27957E-04  9956   0.180E-01    0.103E-01
DAV:   8    -0.348413836669E+03    0.20645E-05   -0.52431E-05  8452   0.590E-02    0.357E-02
DAV:   9    -0.348413835912E+03    0.75741E-06   -0.35204E-06  4580   0.250E-02
   1 F= -.34841384E+03 E0= -.34841384E+03  d E =-.509639E-31

SrHgO2, as DFT relaxed it:
R-3m; a 3.803, b 3.803, c 19.045, α 90.0, β 90.0, γ 120.0
Sr 3b 0.333 0.667 0.167
Hg 3a 0.000 0.000 0.000
O 6c 0.667 0.333 0.230
Sr has 6 O at 2.51 Å; Hg has 2 O at 1.96 Å.

The relaxation of SrHgO2 on the coarser k-mesh, printed by the script:
step  energy/eV  volume/Å³  force/(eV/Å)  pressure/GPa  cycles
   1   -87.2793     81.235        0.0333        -1.054       8
   2  -87.28568      79.62        0.0325         0.077      11
   3  -87.28584     79.508        0.0007         0.048      12

VASP's OSZICAR for SrHgO2, on the final 7×7×4 k-mesh:
       N       E                     dE             d eps       ncg     rms          rms(c)
DAV:   1    -0.873637577978E+02   -0.87364E+02   -0.98271E-01  5352   0.935E+00    0.148E+01
DAV:   2    -0.872952446171E+02    0.68513E-01   -0.21597E-01  6992   0.493E+00    0.800E+00
DAV:   3    -0.872869050813E+02    0.83395E-02   -0.41493E-02  6112   0.220E+00    0.965E-01
DAV:   4    -0.872860974507E+02    0.80763E-03   -0.53608E-03  6512   0.903E-01    0.458E-01
DAV:   5    -0.872860699799E+02    0.27471E-04   -0.48190E-04  5980   0.195E-01    0.351E-01
DAV:   6    -0.872860882087E+02   -0.18229E-04   -0.13100E-04  6140   0.113E-01    0.136E-01
DAV:   7    -0.872860838087E+02    0.44000E-05   -0.45255E-05  6460   0.631E-02    0.209E-02
DAV:   8    -0.872860843680E+02   -0.55935E-06   -0.46691E-06  5328   0.197E-02
   1 F= -.87286084E+02 E0= -.87286084E+02  d E =-.102100-113

Hg, as DFT relaxed it:
P-1; a 3.237, b 3.366, c 7.764, α 99.0, β 91.2, γ 115.5
Hg 2i 0.601 0.695 0.334
Hg 1a 0.000 0.000 0.000
Hg has 10 or 11 neighbours at 3.04–3.52 Å.

The relaxation of Hg on the coarser k-mesh, printed by the script:
step   energy/eV  volume/Å³  force/(eV/Å)  pressure/GPa  cycles
   1  -146.02404     81.697        0.0151         -1.28       9
   2  -146.03698     80.073        0.0201         -1.04      10
   3   -146.0619       75.1        0.0212         0.243      12
   4  -146.07159     74.316         0.034          0.43      11
   5   -146.0723     75.167         0.056         0.021      10
   6  -146.07533      75.29        0.0171        -0.011      10
   7   -146.0737     74.761        0.0224         0.307      10
   8  -146.07687      74.76        0.0066         0.248      10
   9  -146.07674     75.288        0.0098         0.001      10
  10  -146.07736      75.03        0.0037          0.13      11

VASP's OSZICAR for Hg, on the final 11×11×5 k-mesh:
       N       E                     dE             d eps       ncg     rms          rms(c)
DAV:   1    -0.146093243800E+03   -0.14609E+03   -0.90973E-01 37707   0.133E+01    0.144E+00
DAV:   2    -0.146056653949E+03    0.36590E-01   -0.11874E-01 43038   0.460E+00    0.455E-01
DAV:   3    -0.146055020065E+03    0.16339E-02   -0.13139E-02 40694   0.104E+00    0.203E-01
DAV:   4    -0.146054871981E+03    0.14808E-03   -0.38257E-04 36647   0.290E-01    0.133E-01
DAV:   5    -0.146054770684E+03    0.10130E-03   -0.23624E-04 33106   0.138E-01    0.361E-02
DAV:   6    -0.146054773601E+03   -0.29166E-05   -0.26475E-05 39434   0.560E-02    0.160E-02
DAV:   7    -0.146054776112E+03   -0.25118E-05   -0.10495E-06 22444   0.882E-03    0.722E-03
DAV:   8    -0.146054778247E+03   -0.21346E-05   -0.57570E-07 17073   0.103E-02    0.183E-03
DAV:   9    -0.146054778467E+03   -0.22032E-06   -0.33208E-07 15956   0.506E-03
   1 F= -.14605478E+03 E0= -.14605342E+03  d E =-.271433E-02

BaPbO3, as DFT relaxed it:
I4/mcm; a 5.996, b 5.996, c 8.691, α 90.0, β 90.0, γ 90.0
Ba 4b 0.000 0.500 0.250
Pb 4c 0.500 0.500 0.500
O 8h 0.799 0.701 0.500
O 4a 0.500 0.500 0.250
Ba has 8 O at 2.76–3.00 Å; Pb has 6 O at 2.16–2.17 Å.

The relaxation of BaPbO3 on the coarser k-mesh, printed by the script:
step   energy/eV  volume/Å³  force/(eV/Å)  pressure/GPa  cycles
   1  -220.21899    157.955        0.0111        -1.259       8
   2  -220.22588    156.261        0.0011         0.082      10

VASP's OSZICAR for BaPbO3, on the final 5×5×5 k-mesh:
       N       E                     dE             d eps       ncg     rms          rms(c)
DAV:   1    -0.220277942905E+03   -0.22028E+03   -0.35659E+00  3312   0.247E+01    0.205E+00
DAV:   2    -0.220225367132E+03    0.52576E-01   -0.29931E-01  4032   0.925E+00    0.752E-01
DAV:   3    -0.220227238799E+03   -0.18717E-02   -0.37055E-02  3496   0.198E+00    0.386E-01
DAV:   4    -0.220227283809E+03   -0.45009E-04   -0.52387E-03  3992   0.707E-01    0.154E-01
DAV:   5    -0.220227323539E+03   -0.39730E-04   -0.71249E-04  3752   0.406E-01    0.494E-02
DAV:   6    -0.220227331759E+03   -0.82201E-05   -0.11520E-04  3856   0.129E-01    0.153E-02
DAV:   7    -0.220227330367E+03    0.13914E-05   -0.53129E-06  2120   0.361E-02
   1 F= -.22022733E+03 E0= -.22022733E+03  d E =-.243792E-05

SrO, as DFT relaxed it:
Fm-3m; a 5.142, b 5.142, c 5.142, α 90.0, β 90.0, γ 90.0
Sr 4b 0.500 0.000 0.000
O 4a 0.000 0.000 0.000
Sr has 6 O at 2.57 Å.

The relaxation of SrO on the coarser k-mesh, printed by the script:
step  energy/eV  volume/Å³  force/(eV/Å)  pressure/GPa  cycles
   1   -31.4027     34.426             0         -1.19       8
   2  -31.40432     33.981             0         0.037      11

VASP's OSZICAR for SrO, on the final 8×8×8 k-mesh:
       N       E                     dE             d eps       ncg     rms          rms(c)
DAV:   1    -0.314971178355E+02   -0.31497E+02   -0.17683E+00  1856   0.416E+00    0.125E+01
DAV:   2    -0.314091922687E+02    0.87926E-01   -0.71732E-01  2880   0.352E+00    0.652E+00
DAV:   3    -0.314056454345E+02    0.35468E-02   -0.54364E-02  2688   0.120E+00    0.273E+00
DAV:   4    -0.314043611491E+02    0.12843E-02   -0.92427E-03  2544   0.352E-01    0.147E-01
DAV:   5    -0.314043638633E+02   -0.27142E-05   -0.33244E-04  2048   0.944E-02    0.320E-01
DAV:   6    -0.314043641973E+02   -0.33393E-06   -0.96079E-06  2560   0.217E-02    0.788E-02
DAV:   7    -0.314043655361E+02   -0.13389E-05   -0.21850E-06  2256   0.706E-03    0.298E-03
DAV:   8    -0.314043655366E+02   -0.47908E-09   -0.13108E-07  1744   0.201E-03
   1 F= -.31404366E+02 E0= -.31404366E+02  d E =-.392627E-41

Ba3Pb2O7, as DFT relaxed it:
Cmcm; a 21.602, b 6.147, c 6.073, α 90.0, β 90.0, γ 90.0
Ba 8g 0.815 0.759 0.750
Ba 4c 0.000 0.248 0.250
Pb 8g 0.902 0.750 0.250
O 8e 0.914 0.000 0.000
O 8e 0.892 0.500 0.500
O 8g 0.803 0.793 0.250
O 4c 0.000 0.313 0.750
Ba has 8 or 11 O at 2.57–3.19 Å; Pb has 6 O at 2.15–2.18 Å.

The relaxation of Ba3Pb2O7 on the coarser k-mesh, printed by the script:
step   energy/eV  volume/Å³  force/(eV/Å)  pressure/GPa  cycles
   1  -518.67511    408.395          0.15         -1.42       9
   2  -518.70366    403.207        0.0193         0.009      11

VASP's OSZICAR for Ba3Pb2O7, on the final 4×4×2 k-mesh:
       N       E                     dE             d eps       ncg     rms          rms(c)
DAV:   1    -0.518878685275E+03   -0.51888E+03   -0.55300E+00  5864   0.178E+01    0.206E+00
DAV:   2    -0.518879612906E+03   -0.92763E-03   -0.42551E-01  7080   0.422E+00    0.122E+00
DAV:   3    -0.518873943294E+03    0.56696E-02   -0.94695E-02  6920   0.166E+00    0.523E-01
DAV:   4    -0.518872250069E+03    0.16932E-02   -0.14877E-02  7080   0.104E+00    0.271E-01
DAV:   5    -0.518872082522E+03    0.16755E-03   -0.32611E-03  7192   0.343E-01    0.713E-02
DAV:   6    -0.518872122092E+03   -0.39571E-04   -0.37714E-04  7192   0.137E-01    0.327E-02
DAV:   7    -0.518872122189E+03   -0.97039E-07   -0.54354E-05  5416   0.503E-02
   1 F= -.51887212E+03 E0= -.51887212E+03  d E =-.250942E-40

The lowest states of the two searches for BaSr2Hg2Pb2O7, in the potential:
group  atoms  Å³/atom  meV/atom
P1        28    18.47       0.0
P1        28    18.39       0.0
P1        28    18.25       0.1
P1        14    18.87       2.9
P1        14    18.87       2.9
P-1       28    18.54       3.9
P1        28    18.27       4.7
P1        28    18.78       5.2
P1        28    18.71       6.5
P1        28    18.19       6.9
P1        28    18.56       7.8
P1        14    18.60       8.0

The lowest of them:
P1; a 7.212, b 8.620, c 9.546, α 115.7, β 95.5, γ 99.8
Ba 0.101 0.842 0.360
Ba 0.718 0.108 0.792
Sr 0.107 0.538 0.920
Sr 0.327 0.389 0.202
Sr 0.496 0.962 0.092
Sr 0.299 0.667 0.636
Hg 0.227 0.110 0.785
Hg 0.593 0.805 0.363
Hg 0.833 0.384 0.217
Hg 0.946 0.253 0.504
Pb 0.007 0.962 0.040
Pb 0.622 0.567 0.919
Pb 0.451 0.245 0.493
Pb 0.797 0.649 0.622
O 0.258 0.106 0.245
O 0.896 0.726 0.083
O 0.365 0.710 0.188
O 0.096 0.263 0.946
O 0.586 0.242 0.066
O 0.195 0.817 0.897
O 0.630 0.768 0.814
O 0.195 0.388 0.652
O 0.775 0.398 0.762
O 0.358 0.953 0.626
O 0.815 0.868 0.538
O 0.520 0.493 0.467
O 0.084 0.531 0.357
O 0.700 0.114 0.355
Ba has 6 O at 2.57–3.03 Å; Sr has 6 O at 2.44–2.83 Å; Hg has 2 O at 1.99–2.01 Å; Pb has 3 or 4 O at 2.13–2.64 Å.

The lowest states of the two searches for Ba2SrHg2Pb2O7, in the potential:
group  atoms  Å³/atom  meV/atom
C2        14    19.50       0.0
P1        14    19.59       8.9
P1        14    19.58       8.9
P1        28    19.41      14.7
P1        14    19.43      18.1
P1        14    19.44      18.1
P1        28    19.25      18.3
P1        28    19.39      18.7
P-1       14    18.75      19.6
P1        14    18.84      20.4
P1        14    19.30      20.6
P1        14    18.29      22.3

The lowest of them:
C2; a 11.312, b 5.247, c 9.692, α 90.0, β 108.4, γ 90.0
Ba 4c 0.550 0.161 0.711
Sr 2a 0.000 0.153 0.000
Hg 4c 0.671 0.660 0.387
Pb 4c 0.714 0.153 0.123
O 4c 0.995 0.161 0.253
O 4c 0.730 0.554 0.068
O 2a 0.000 0.655 0.000
O 4c 0.649 0.155 0.502
Ba has 5 O at 2.52–2.78 Å; Sr has 6 O at 2.47–2.63 Å; Hg has 2 O at 1.98–2.01 Å; Pb has 3 O at 2.19–2.34 Å.

The lowest states of the two searches for Ba2Sr2HgPb2O7, in the potential:
group  atoms  Å³/atom  meV/atom
P1        14    18.54       0.0
P1        14    18.54       0.0
P-1       14    18.53       1.7
P-1       14    18.53       1.7
P1        28    18.57       4.2
P1        28    18.52       4.4
P1        28    18.57       4.9
P1        28    18.60       5.3
P1        28    18.60       5.3
P1        14    18.44       5.4
P1        14    18.44       5.4
P1        14    18.53       6.9

The lowest of them:
P1; a 5.472, b 6.185, c 8.760, α 77.3, β 88.0, γ 64.1
Ba 0.365 0.103 0.340
Ba 0.788 0.258 0.625
Sr 0.639 0.547 0.158
Sr 0.216 0.400 0.890
Hg 0.499 0.827 0.766
Pb 0.938 0.952 0.066
Pb 0.062 0.683 0.466
O 0.331 0.188 0.656
O 0.065 0.787 0.685
O 0.681 0.465 0.879
O 0.530 0.990 0.070
O 0.116 0.542 0.134
O 0.880 0.088 0.308
O 0.463 0.633 0.408
Ba has 5 or 6 O at 2.57–2.91 Å; Sr has 6 O at 2.44–2.89 Å; Hg has 2 O at 2.02–2.03 Å; Pb has 3 O at 2.14–2.41 Å.

The lowest states of the two searches for Ba2Sr2Hg2PbO7, in the potential:
group  atoms  Å³/atom  meV/atom
P1        56    20.29       0.0
P1        56    20.29       0.4
P1        56    20.35       1.2
P1        56    20.30       1.4
P1        42    20.27       1.5
P1        56    20.25       1.5
P1        14    18.63      15.0
P-1       28    19.27      22.7
P1        28    18.70      23.5
P1        28    18.61      25.5
P1        28    19.10      26.0
P1        14    19.06      26.1

The lowest of them:
P1; a 7.670, b 7.721, c 22.470, α 99.2, β 90.6, γ 119.6
Ba 0.152 0.950 0.494
Ba 0.010 0.635 0.080
Ba 0.725 0.204 0.354
Ba 0.581 0.803 0.787
Ba 0.168 0.460 0.496
Ba 0.237 0.703 0.354
Ba 0.347 0.425 0.215
Ba 0.850 0.921 0.219
Sr 0.582 0.303 0.786
Sr 0.080 0.302 0.786
Sr 0.660 0.456 0.494
Sr 0.498 0.139 0.076
Sr 0.998 0.141 0.073
Sr 0.079 0.801 0.786
Sr 0.655 0.967 0.498
Sr 0.490 0.613 0.069
Hg 0.787 0.223 0.931
Hg 0.868 0.382 0.642
Hg 0.293 0.724 0.932
Hg 0.376 0.373 0.642
Hg 0.795 0.719 0.932
Hg 0.867 0.878 0.641
Hg 0.289 0.211 0.928
Hg 0.371 0.887 0.643
Pb 0.206 0.185 0.356
Pb 0.338 0.939 0.214
Pb 0.823 0.395 0.206
Pb 0.722 0.709 0.363
O 0.336 0.781 0.021
O 0.775 0.186 0.842
O 0.894 0.435 0.731
O 0.843 0.330 0.553
O 0.474 0.071 0.434
O 0.133 0.913 0.288
O 0.180 0.029 0.149
O 0.798 0.257 0.019
O 0.252 0.664 0.843
O 0.388 0.421 0.731
O 0.364 0.326 0.554
O 0.964 0.556 0.433
O 0.553 0.255 0.256
O 0.731 0.099 0.146
O 0.314 0.256 0.016
O 0.776 0.664 0.843
O 0.907 0.941 0.729
O 0.826 0.816 0.552
O 0.498 0.633 0.430
O 0.059 0.284 0.295
O 0.206 0.486 0.124
O 0.813 0.772 0.020
O 0.265 0.168 0.840
O 0.388 0.943 0.731
O 0.354 0.831 0.555
O 0.927 0.040 0.415
O 0.570 0.796 0.298
O 0.670 0.506 0.144
Ba has 5 or 6 O at 2.52–2.98 Å; Sr has 5 or 6 O at 2.37–2.79 Å; Hg has 2 O at 1.95–1.96 Å; Pb has 3 O at 2.20–2.40 Å.

The lowest states of the two searches for BaSrHgPb2O5, in the potential:
group  atoms  Å³/atom  meV/atom
P-1       20    18.95       0.0
P1        20    19.19       6.2
P1        20    19.19       6.2
P1        20    19.08       8.9
P1        20    19.08       8.9
P-1       20    18.65      12.0
P1        20    18.82      13.7
P1        20    18.83      15.7
P1        20    19.09      20.8
P1        20    18.90      20.8
P1        20    19.28      22.2
P1        20    18.75      22.5

The lowest of them:
P-1; a 6.774, b 7.322, c 8.531, α 81.1, β 72.1, γ 70.5
Ba 2i 0.128 0.168 0.809
Sr 2i 0.296 0.478 0.396
Hg 2i 0.865 0.328 0.231
Pb 2i 0.730 0.992 0.630
Pb 2i 0.527 0.720 0.001
O 2i 0.066 0.257 0.511
O 2i 0.898 0.918 0.844
O 2i 0.732 0.429 0.902
O 2i 0.646 0.571 0.322
O 2i 0.480 0.837 0.751
Ba has 6 O at 2.65–2.89 Å; Sr has 6 O at 2.50–2.57 Å; Hg has 2 O at 1.98–2.01 Å; Pb has 3 O at 2.16–2.35 Å.

The lowest states of the two searches for BaSrHg2PbO5, in the potential:
group  atoms  Å³/atom  meV/atom
P-1       20    18.22       0.0
P1        20    18.52       5.4
P1        20    18.51       6.1
P-1       20    18.54      18.7
P-1       20    19.29      19.0
P-1       20    19.03      20.0
P-1       20    19.02      20.0
P1        20    19.00      20.9
P1        20    19.52      23.5
P1        20    19.06      25.0
P1        20    18.25      27.2
P1        40    19.58      27.9

The lowest of them:
P-1; a 6.453, b 7.339, c 8.474, α 103.7, β 99.2, γ 105.8
Ba 2i 0.201 0.913 0.378
Sr 2i 0.363 0.791 0.810
Hg 2i 0.393 0.304 0.787
Hg 1c 0.000 0.500 0.000
Hg 1a 0.000 0.000 0.000
Pb 2i 0.769 0.582 0.625
O 2i 0.573 0.283 0.482
O 2i 0.188 0.027 0.702
O 2i 0.038 0.473 0.765
O 2i 0.729 0.066 0.918
O 2i 0.610 0.578 0.841
Ba has 6 O at 2.65–2.93 Å; Sr has 6 O at 2.52–2.58 Å; Hg has 2 O at 1.99–2.02 Å; Pb has 3 O at 2.15–2.36 Å.
